# Phonons of Zn8Cu5 in DFT: Zn4Cu5Si2

Calculated with VASP (r²SCAN+rVV10) and phonopy.

## The displacements

| Run | Atom | Displacement (Å) | Energy above the undisplaced cell (meV) | Restoring force over displacement (eV/Å²) | Electronic steps |
| --- | --- | --- | --- | --- | --- |
| 1 | Cu 1 | 0.0000 0.0000 0.0200 | 1.67 | 7.316 | 17 |
| 2 | Cu 9 | 0.0000 0.0141 0.0141 | 1.61 | 6.425 | 17 |
| 3 | Zn 21 | 0.0000 0.0000 0.0200 | 1.33 | 6.993 | 16 |
| 4 | Zn 29 | 0.0000 0.0000 0.0200 | 1.40 | 5.775 | 16 |
| 5 | Zn 29 | −0.0200 0.0000 0.0000 | 1.78 | 7.487 | 17 |
| 6 | Cu 1 | 0.0000 0.0000 −0.0200 | 1.28 | 7.317 | 15 |
| 7 | Cu 9 | 0.0000 −0.0141 −0.0141 | 1.00 | 6.409 | 13 |
| 8 | Zn 21 | 0.0000 0.0000 −0.0200 | 1.51 | 7.066 | 16 |
| 9 | Zn 29 | 0.0000 0.0000 −0.0200 | 1.01 | 5.673 | 15 |
| 10 | Zn 29 | 0.0200 0.0000 0.0000 | 1.25 | 7.311 | 17 |

## The run that the report quotes

```
DAV:  11    -0.489240352994E+03    0.81139E-04   -0.16997E-04 10816   0.229E-01    0.232E-02
DAV:  12    -0.489240357379E+03   -0.43847E-05   -0.76783E-05 10528   0.819E-02    0.930E-03
DAV:  13    -0.489240352830E+03    0.45484E-05   -0.68653E-06  5848   0.239E-02    0.687E-03
DAV:  14    -0.489240345524E+03    0.73061E-05   -0.14760E-06  4072   0.153E-02    0.542E-03
DAV:  15    -0.489240340878E+03    0.46464E-05   -0.75547E-07  4040   0.194E-02    0.236E-03
DAV:  16    -0.489240338718E+03    0.21602E-05   -0.63619E-07  4024   0.867E-03    0.144E-03
DAV:  17    -0.489240337547E+03    0.11706E-05   -0.43484E-07  4000   0.625E-03
   1 F= -.48924034E+03 E0= -.48920086E+03  d E =-.789515E-01
```

```
  FREE ENERGIE OF THE ION-ELECTRON SYSTEM (eV)
  ---------------------------------------------------
  free  energy   TOTEN  =      -489.24033755 eV

  energy  without entropy=     -489.16138603  energy(sigma->0) =     -489.20086179
 POSITION                                       TOTAL-FORCE (eV/Angst)
 -----------------------------------------------------------------------------------
     -5.84940      2.85256      2.85256        -0.045237     -0.013554     -0.013554
     -1.49842      7.20354      7.20354        -0.010987     -0.011215     -0.011215
     -7.20354      7.20354      1.49842         0.010524     -0.011344      0.011239
     -2.85256      2.85256      5.84940         0.010167     -0.011274      0.011466
     -2.85256      5.84940      2.85256         0.010167      0.011466     -0.011274
     -7.20354      1.49842      7.20354         0.010524      0.011239     -0.011344
     -5.84940      5.84940      5.84940        -0.010918      0.011741      0.011741
     -1.49842      1.49842      1.49842        -0.036292     -0.008187     -0.008187
     -4.35098      4.35098      1.25501        -0.000056     -0.000524     -0.021934
      0.00000      0.00000      5.60600        -0.000124     -0.000280     -0.022148
     -3.09597      0.00000      0.00000        -0.022295      0.000730      0.000730
     -7.44695      4.35098      4.35098        -0.027752     -0.014927     -0.014927
     -1.25501      4.35098      4.35098         0.019473      0.003494      0.003494
     -5.60600      0.00000      0.00000         0.021711      0.000241      0.000241
     -4.35098      4.35098      7.44695        -0.000769     -0.000027      0.021797
      0.00000      0.00000      3.09597         0.000627     -0.001463      0.022830
      0.00000      3.09597      0.00000         0.000627      0.022830     -0.001463
     -4.35098      7.44695      4.35098        -0.000769      0.021797     -0.000027
      0.00000      5.60600      0.00000        -0.000124     -0.022148     -0.000280
     -4.35098      1.25501      4.35098        -0.000056     -0.021934     -0.000524
     -7.75044      0.95152      0.95152         0.007739      0.013708      0.013708
     -3.39946      5.30250      5.30250         0.005775      0.005600      0.005600
     -0.95152      7.75044      0.95152        -0.005684     -0.006537      0.005602
     -5.30250      3.39946      5.30250        -0.008074     -0.006491      0.004302
     -5.30250      5.30250      3.39946        -0.008074      0.004302     -0.006491
     -0.95152      0.95152      7.75044        -0.005684      0.005602     -0.006537
     -7.75044      7.75044      7.75044         0.005557     -0.005736     -0.005736
     -3.39946      3.39946      3.39946         0.002359     -0.004950     -0.004950
     -8.42627      2.72940      2.72940         0.163279      0.023780      0.023780
     -4.05529      7.08038      7.08038         0.013929     -0.008413     -0.008413
     -0.29569      2.72940      5.97256        -0.013613     -0.008260      0.009092
     -4.64667      7.08038      1.62158        -0.014135     -0.008056      0.008457
     -0.29569      5.97256      2.72940        -0.013613      0.009092     -0.008260
     -4.64667      1.62158      7.08038        -0.014135      0.008457     -0.008056
     -1.62158      4.05529      1.62158        -0.032094      0.006625     -0.007799
     -5.97256      8.40627      5.97256        -0.007864     -0.013487      0.008567
     -7.08038      4.64666      1.62158         0.000438     -0.005408      0.019123
     -2.72940      0.29568      5.97257         0.008354      0.013649      0.007848
     -7.08038      1.62158      4.64666         0.000438      0.019123     -0.005408
     -2.72940      5.97257      0.29568         0.008354      0.007848      0.013649
     -5.97256      5.97256      8.40627        -0.007864      0.008567     -0.013487
     -1.62158      1.62158      4.05529        -0.032094     -0.007799      0.006625
     -2.72940      2.72940      8.40627         0.006712     -0.008462     -0.014941
     -7.08038      7.08038      4.05529         0.008059     -0.008585     -0.013531
     -7.08038      4.05529      7.08038         0.008059     -0.013531     -0.008585
     -2.72940      8.40627      2.72940         0.006712     -0.014941     -0.008462
     -5.97257      0.29569      2.72940        -0.009695      0.014688     -0.008108
     -1.62158      4.64667      7.08038        -0.008308      0.013107     -0.008516
     -5.97257      2.72940      0.29569        -0.009695     -0.008108      0.014688
     -1.62158      7.08038      4.64667        -0.008308     -0.008516      0.013107
     -4.05530      1.62158      1.62158         0.011084      0.008406      0.008406
     -8.40628      5.97257      5.97257         0.013643      0.008065      0.008065
 -----------------------------------------------------------------------------------
    total drift:                                0.002802     -0.000133     -0.000133
```

## Frequencies at the wave vectors that the supercell holds, in THz

(0.500, 0.500, 0.500): 1.58 1.58 1.58 2.07 2.07 2.20 2.20 2.20 2.70 2.70 2.70 2.77 2.77 2.77 3.07 3.15 3.15 3.15 3.20 3.20 3.20 3.37 3.37 3.37 3.50 3.50 3.50 3.89 3.89 3.89 4.33 4.33 4.37 4.37 4.37 4.46 4.46 4.48 4.48 4.48 4.66 4.66 4.66 4.91 5.07 5.07 5.12 5.12 5.12 5.24 5.24 5.24 5.41 5.41 5.41 5.55 5.55 5.87 5.92 5.92 5.92 6.14 6.39 6.60 6.60 6.60 6.79 6.79 6.79 6.96 6.96 6.96 7.31 7.46 7.46 7.87 7.87 7.87
